# Phonons of NaCuO2 in DFT: NaCuAgAuO2

Calculated with VASP (r²SCAN+rVV10) and phonopy.

## The displacements

| Run | Atom | Displacement (Å) | Energy above the undisplaced cell (meV) | Restoring force over displacement (eV/Å²) | Electronic steps |
| --- | --- | --- | --- | --- | --- |
| 1 | O 1 | −0.0118 0.0129 0.0098 | 2.25 | 11.325 | 16 |
| 2 | O 1 | 0.0001 0.0000 0.0200 | 2.97 | 17.640 | 16 |
| 3 | Na 41 | −0.0118 0.0129 0.0098 | 0.88 | 4.246 | 16 |
| 4 | Na 41 | 0.0001 0.0000 0.0200 | 0.93 | 4.595 | 16 |
| 5 | Cu 61 | −0.0118 0.0129 0.0098 | 4.78 | 23.518 | 16 |
| 6 | Cu 61 | 0.0001 0.0000 0.0200 | 6.47 | 32.506 | 16 |
| 7 | O 1 | 0.0118 −0.0129 −0.0098 | 2.48 | 11.690 | 16 |
| 8 | O 1 | −0.0001 −0.0000 −0.0200 | 3.86 | 18.374 | 16 |
| 9 | Na 41 | 0.0118 −0.0129 −0.0098 | 0.88 | 4.252 | 16 |
| 10 | Na 41 | −0.0001 −0.0000 −0.0200 | 0.93 | 4.595 | 16 |
| 11 | Cu 61 | 0.0118 −0.0129 −0.0098 | 4.78 | 23.508 | 16 |
| 12 | Cu 61 | −0.0001 −0.0000 −0.0200 | 6.47 | 32.518 | 16 |

## The run that the report quotes

```
DAV:  10    -0.602777205024E+03    0.11660E-03   -0.95435E-05  4912   0.763E-02    0.388E-02
DAV:  11    -0.602777187854E+03    0.17170E-04   -0.10424E-04  5872   0.410E-02    0.398E-02
DAV:  12    -0.602777158593E+03    0.29262E-04   -0.12613E-05  4200   0.211E-02    0.192E-02
DAV:  13    -0.602777147714E+03    0.10879E-04   -0.20258E-06  2728   0.827E-03    0.147E-02
DAV:  14    -0.602777135479E+03    0.12234E-04   -0.11529E-06  2704   0.471E-03    0.966E-03
DAV:  15    -0.602777119351E+03    0.16128E-04   -0.68613E-07  2664   0.549E-03    0.437E-03
DAV:  16    -0.602777117365E+03    0.19861E-05   -0.32288E-07  2648   0.268E-03
   1 F= -.60277712E+03 E0= -.60277712E+03  d E =-.106115E-18
```

```
  FREE ENERGIE OF THE ION-ELECTRON SYSTEM (eV)
  ---------------------------------------------------
  free  energy   TOTEN  =      -602.77711736 eV

  energy  without entropy=     -602.77711736  energy(sigma->0) =     -602.77711736
 POSITION                                       TOTAL-FORCE (eV/Angst)
 -----------------------------------------------------------------------------------
     -1.20904      0.00000      8.92948        -0.024381     -0.093819     -0.141812
     -7.45520      4.09207     14.10011        -0.024381      0.093819     -0.141812
     -7.45520      1.36402     14.10011         0.007052     -0.000459      0.009253
     -7.45520     -1.36402     14.10011         0.008282      0.000000      0.013037
     -7.45520     -4.09207     14.10011         0.007052      0.000459      0.009253
     -4.34162      1.36402      8.92849         0.007255      0.000439      0.012277
     -4.34162     -1.36402      8.92849         0.003290      0.000000      0.009913
     -4.34162     -4.09207      8.92849         0.007255     -0.000439      0.012277
    -10.58777     -0.00000     14.09912         0.007826      0.000062      0.013733
     -4.34162      4.09207      8.92849         0.007826     -0.000062      0.013733
     -7.47419      2.72804      8.92750         0.008325      0.000008      0.014050
     -7.47419     -0.00000      8.92750         0.008090      0.000139      0.013028
     -7.47419     -2.72805      8.92750         0.008090     -0.000139      0.013028
     -7.47419     -5.45609      8.92750         0.008325     -0.000008      0.014050
     -7.47419      5.45609      8.92750         0.008663      0.000000      0.017435
     -4.36060     -2.72805      3.75588         0.008549      0.000254      0.013953
    -10.60676      1.36402      8.92651         0.009487      0.000260      0.012433
    -10.60676     -1.36402      8.92651         0.011140      0.000000      0.011947
     -4.36060      2.72804      3.75588         0.009487     -0.000260      0.012433
     -4.36060     -0.00000      3.75588         0.008549     -0.000254      0.013953
     -1.86657      0.00000      6.58736        -0.044410      0.104301     -0.177712
     -8.11272      4.09207     11.75799        -0.044410     -0.104301     -0.177712
     -8.11272      1.36402     11.75799        -0.009515      0.000254     -0.017115
     -8.11272     -1.36402     11.75799        -0.008428     -0.000000     -0.013271
     -8.11272     -4.09207     11.75799        -0.009515     -0.000254     -0.017115
     -4.99914      1.36402      6.58637        -0.007057     -0.000311     -0.013880
     -4.99914     -1.36402      6.58637        -0.005482     -0.000000     -0.014458
     -4.99914     -4.09207      6.58637        -0.007057      0.000311     -0.013880
    -11.24529     -0.00000     11.75700        -0.007762      0.000208     -0.012513
     -4.99914      4.09207      6.58637        -0.007762     -0.000208     -0.012513
     -8.09373      2.72805     16.93060        -0.008194      0.000035     -0.012241
     -8.09373      0.00000     16.93060        -0.008192      0.000080     -0.013397
     -8.09373     -2.72804     16.93060        -0.008192     -0.000080     -0.013397
     -1.84758      1.36402     11.75997        -0.008194     -0.000035     -0.012241
     -1.84758     -1.36402     11.75997        -0.008037     -0.000000     -0.009071
     -4.98015     -2.72804     11.75898        -0.008405      0.000084     -0.012693
     -4.98015     -5.45609     11.75898        -0.009303     -0.000505     -0.014028
     -4.98015      5.45609     11.75898        -0.013518     -0.000000     -0.016457
     -4.98015      2.72805     11.75898        -0.009303      0.000505     -0.014028
     -4.98015      0.00000     11.75898        -0.008405     -0.000084     -0.012693
     -6.24615      5.45609      5.17063        -0.008500     -0.000000     -0.012452
     -6.24615      2.72804      5.17063        -0.000657      0.001510     -0.001679
     -6.24615     -0.00000      5.17063        -0.000102      0.000292      0.000037
     -6.24615     -2.72805      5.17063        -0.000102     -0.000292      0.000037
     -6.24615     -5.45609      5.17063        -0.000657     -0.001510     -0.001679
     -3.09460      0.00000     10.34423         0.004591     -0.004270     -0.006259
     -3.09460     -2.72804     10.34423         0.004591      0.004270     -0.006259
     -9.34075      1.36402     15.51486         0.000285      0.000859     -0.000326
     -9.34075     -1.36402     15.51486         0.000189      0.000000     -0.000199
     -3.09460      2.72805     10.34423         0.000285     -0.000859     -0.000326
     -6.22717      1.36402     10.34324         0.000254     -0.001002     -0.000287
     -6.22717     -1.36402     10.34324         0.000223      0.000000     -0.000156
     -6.22717     -4.09207     10.34324         0.000254      0.001002     -0.000287
      0.01899      0.00000      5.17261         0.004707      0.004488     -0.006394
     -6.22717      4.09207     10.34324         0.004707     -0.004488     -0.006394
     -9.35974      2.72804     10.34225        -0.000678     -0.001496     -0.001706
     -9.35974     -0.00000     10.34225        -0.000025     -0.000204      0.000094
     -9.35974     -2.72805     10.34225        -0.000025      0.000204      0.000094
     -3.11358      1.36402      5.17162        -0.000678      0.001496     -0.001706
     -3.11358     -1.36402      5.17162        -0.008958     -0.000000     -0.012868
     -1.53788     -1.36402      7.73842         0.139926      0.000000      0.649851
     -7.78396      2.72805     12.92905         0.005391      0.000488      0.023133
     -7.78396      0.00000     12.92905         0.000387     -0.000070      0.001290
     -7.78396     -2.72805     12.92905         0.000387      0.000070      0.001290
     -1.53780      1.36402      7.75842         0.005391     -0.000488      0.023133
     -4.67038      0.00000      7.75743        -0.001328     -0.000929      0.004204
     -4.67038     -2.72805      7.75743        -0.001328      0.000929      0.004204
    -10.91653      1.36402     12.92806         0.000004      0.000081      0.000218
    -10.91653     -1.36402     12.92806         0.000206     -0.000000     -0.000691
     -4.67038      2.72805      7.75743         0.000004     -0.000081      0.000218
     -7.80295      1.36402      7.75644         0.000085      0.000158     -0.000153
     -7.80295     -1.36402      7.75644        -0.000016      0.000000      0.000425
     -7.80295     -4.09207      7.75644         0.000085     -0.000158     -0.000153
     -1.55679      0.00000      2.58581        -0.000510      0.000002     -0.001112
     -7.80295      4.09207      7.75644        -0.000510     -0.000002     -0.001112
     -4.65139     -4.09207     12.93004        -0.000024     -0.000156      0.000240
    -10.89754      0.00000     18.10067        -0.001326      0.000719      0.004211
     -4.65139      4.09207     12.93004        -0.001326     -0.000719      0.004211
     -4.65139      1.36402     12.93004        -0.000024      0.000156      0.000240
     -4.65139     -1.36402     12.93004         0.000178     -0.000000     -0.000678
 -----------------------------------------------------------------------------------
    total drift:                               -0.000712      0.000000      0.000613
```

## Frequencies at the wave vectors that the supercell holds, in THz

(0.000, −0.250, 0.500): 2.26 2.95 3.50 5.01 5.22 7.79 8.43 10.93 15.38 18.60 18.81 20.99

(0.200, −0.350, −0.100): 2.77 3.80 5.75 6.56 6.81 7.47 8.00 10.13 16.45 18.64 18.91 20.62

(−0.000, −0.500, 0.000): 2.82 3.27 4.42 4.73 5.83 8.26 8.76 11.37 15.64 18.46 18.95 20.31

(0.200, 0.400, 0.400): 2.83 4.14 6.19 6.93 7.00 7.98 7.99 10.51 16.52 18.36 19.14 19.64

(0.200, −0.100, 0.400): 3.40 3.50 4.16 5.99 6.63 7.91 8.26 8.84 16.44 18.26 19.60 20.12

(−0.400, 0.200, 0.200): 3.42 5.33 6.77 7.67 7.68 8.01 8.82 10.72 15.26 18.08 18.63 20.25

(0.400, −0.450, 0.300): 3.86 5.44 6.79 7.10 7.60 8.72 8.94 10.68 15.70 18.35 18.55 19.29

(0.400, 0.300, −0.200): 4.47 5.17 7.07 7.71 8.05 8.30 9.20 10.77 15.33 18.16 18.74 19.61

Further known sources of error: the electrons' incomplete convergence; the phonons' missing dipole–dipole term.
